# A shear to the peak of the stress for F1-1: Na15TaVSbO15

Its self-consistent runs. A gap that is reported also takes in k-points off these meshes
| Program | Functional | Cutoff (eV) | Cell | Å³/atom | k-points | Energy (eV) | Band edges on its mesh (eV) | Pressure (GPa) | Largest force (eV/Å) |
| --- | --- | --- | --- | --- | --- | --- | --- | --- | --- |
| Our DFT code | r2scan+rvv10 | 500 | Na15Ta1V1Sb1O15 | 13.297 | 14 | −50229.10815 | 4.9169 7.3869 | 0.340 | 0.0012 |
| Our DFT code | r2scan+rvv10 | 500 | Na15Ta1V1Sb1O15 | 13.430 | 14 | −50229.10158 | 4.8280 7.2746 | −0.255 | 0.0006 |
| Our DFT code | r2scan+rvv10 | 500 | Na15Ta1V1Sb1O15 | 13.430 | 14 | −50229.09977 | 4.8175 7.2768 | −0.246 | 0.0020 |
| Our DFT code | r2scan+rvv10 | 500 | Na15Ta1V1Sb1O15 | 13.430 | 14 | −50229.10560 | 4.8216 7.2791 | −0.235 | 0.0016 |
| Our DFT code | r2scan+rvv10 | 500 | Na15Ta1V1Sb1O15 | 13.374 | 14 | −50229.11116 | 4.8613 7.3228 | −0.006 | 0.0002 |
| Our DFT code | r2scan+rvv10 | 500 | Na15Ta1V1Sb1O15 | 13.373 | 14 | −50229.11116 | 4.8623 7.3239 | 0.001 | 0.0010 |
| Our DFT code | r2scan+rvv10 | 500 | Na15Ta1V1Sb1O15 | 13.604 | 14 | −50229.01273 | 4.7218 7.1222 | −0.838 | 0.0010 |
| Our DFT code | r2scan+rvv10 | 500 | Na15Ta1V1Sb1O15 | 13.430 | 14 | −50229.02906 | 4.8424 7.2638 | −0.106 | 0.0019 |
| Our DFT code | r2scan+rvv10 | 500 | Na15Ta1V1Sb1O15 | 13.404 | 14 | −50229.02934 | 4.8609 7.2845 | 0.003 | 0.0018 |
| Our DFT code | r2scan+rvv10 | 500 | Na15Ta1V1Sb1O15 | 13.445 | 14 | −50228.80382 | 4.8511 7.2488 | 0.059 | 0.0013 |
| Our DFT code | r2scan+rvv10 | 500 | Na15Ta1V1Sb1O15 | 13.458 | 14 | −50228.81957 | 4.8422 7.2191 | 0.214 | 0.0018 |
| Our DFT code | r2scan+rvv10 | 500 | Na15Ta1V1Sb1O15 | 13.502 | 14 | −50228.82087 | 4.8085 7.1855 | 0.035 | 0.0009 |
| Our DFT code | r2scan+rvv10 | 500 | Na15Ta1V1Sb1O15 | 13.512 | 14 | −50228.82353 | 4.8040 7.1727 | 0.009 | 0.0010 |
| Our DFT code | r2scan+rvv10 | 500 | Na15Ta1V1Sb1O15 | 13.516 | 14 | −50228.82470 | 4.8026 7.1644 | −0.002 | 0.0007 |
| Our DFT code | r2scan+rvv10 | 500 | Na15Ta1V1Sb1O15 | 13.628 | 14 | −50228.57290 | 4.6885 7.1655 | −0.204 | 0.0009 |
| Our DFT code | r2scan+rvv10 | 500 | Na15Ta1V1Sb1O15 | 13.577 | 14 | −50228.57272 | 4.7208 7.2126 | −0.002 | 0.0025 |
| Our DFT code | r2scan+rvv10 | 500 | Na15Ta1V1Sb1O15 | 13.637 | 14 | −50228.41411 | 4.6477 7.2251 | −0.416 | 0.0007 |
| Our DFT code | r2scan+rvv10 | 500 | Na15Ta1V1Sb1O15 | 13.533 | 14 | −50228.42402 | 4.7108 7.3230 | −0.016 | 0.0007 |
| Our DFT code | r2scan+rvv10 | 500 | Na15Ta1V1Sb1O15 | 13.530 | 14 | −50228.42431 | 4.7138 7.3233 | −0.000 | 0.0012 |
| Our DFT code | r2scan+rvv10 | 500 | Na15Ta1V1Sb1O15 | 13.547 | 14 | −50228.70020 | 4.7682 7.1815 | 0.011 | 0.0007 |
| Our DFT code | r2scan+rvv10 | 500 | Na15Ta1V1Sb1O15 | 13.549 | 14 | −50228.70060 | 4.7673 7.1785 | −0.002 | 0.0021 |
| Our DFT code | r2scan+rvv10 | 500 | Na15Ta1V1Sb1O15 | 13.607 | 14 | −50228.46959 | 4.6755 7.2399 | −0.142 | 0.0010 |
| Our DFT code | r2scan+rvv10 | 500 | Na15Ta1V1Sb1O15 | 13.573 | 14 | −50228.46920 | 4.6968 7.2719 | −0.005 | 0.0018 |
| Our DFT code | r2scan+rvv10 | 500 | Na15Ta1V1Sb1O15 | 13.571 | 14 | −50228.46909 | 4.6977 7.2735 | 0.001 | 0.0009 |
| Our DFT code | r2scan+rvv10 | 500 | Na15Ta1V1Sb1O15 | 13.533 | 14 | −50228.76488 | 4.7870 7.1694 | −0.004 | 0.0010 |
| Our DFT code | r2scan+rvv10 | 500 | Na15Ta1V1Sb1O15 | 13.563 | 14 | −50228.63510 | 4.7452 7.1941 | 0.008 | 0.0007 |
